# Powder patterns and thermal motion: Rb3SrCaCdCl9, polymorph S1114

DFT here is VASP in r²SCAN+rVV10.

The nominal charges in Rb3SrCaCdCl9 are Rb +1, Sr +2, Ca +2, Cd +2 and Cl -1.

Conventional cell of polymorph S1114 at 300 K, from DFT's static cell and the learned potential's expansion by zero-point and thermal motion together
| Space group | a (Å) | b | c | α (°) | β | γ |
| --- | --- | --- | --- | --- | --- | --- |
| P1 | 10.612 | 10.714 | 17.765 | 72.7 | 73.0 | 90.0 |

Its highest X-ray peaks from 2θ = 3.1° to 70°, simulated for a wavelength of 1.5406 Å and lines 0.12° wide, each given by the reflection that adds the most at its top, and how far the learned potential's own cell would shift that
| h k l | d (Å) | 2θ (°) | Peak's height (highest = 100) | Shift in 2θ (°) |
| --- | --- | --- | --- | --- |
| 0 2 4 | 3.788 | 23.46 | 68 | 0.08 |
| 2 −2 0 | 3.769 | 23.59 | 100 | 0.06 |
| 0 0 6 | 2.690 | 33.28 | 46 | 0.14 |
| 0 4 2 | 2.678 | 33.43 | 44 | 0.08 |
| 4 0 2 | 2.653 | 33.76 | 33 | 0.11 |
| 2 2 8 | 2.182 | 41.34 | 34 | 0.19 |

Mean square displacements in S1114 at 300 K, in the learned potential (Å²)
| Cl | Ca | Rb | Sr | Cd |
| --- | --- | --- | --- | --- |
| 0.0398 | 0.0156 | 0.0487 | 0.0175 | 0.0168 |

Limits and warnings
Texture, absorption, anomalous scattering and diffuse scattering are left out.
Neutrons are strongly absorbed by natural Cd, and that absorption is left out.
In S1114 55% of the rms force at 300 K isn't harmonic, so its values at that temperature and above are rough.
No separate long-range electric term is added to the phonons, so the splitting of longitudinal from transverse optical modes is missing at Γ and rough near it.
